# A search for the whole electrode reaction for S2: La2Cr5O18

Its self-consistent runs, the preliminary ones and those for corrections included. Energies and band edges depend on the cutoff and k-points, and different programs and functionals share no zero
| Program | Functional | Cutoff (eV) | Cell | Å³/atom | k-points | Energy (eV) | Pressure (GPa) | Largest force (eV/Å) |
| --- | --- | --- | --- | --- | --- | --- | --- | --- |
| VASP | r2scan+rvv10 (spin) | 500 | O8 | 12.975 | 12 | −45.84282 |  | 0.6843 |
| VASP | r2scan+rvv10 (spin) | 600 | O8 | 16.454 | 12 | −46.56325 | 0.070 | 0.0352 |
| VASP | r2scan+rvv10 (spin) | 600 | O8 | 16.393 | 9 | −46.56359 | 0.007 | 0.0042 |
| VASP | r2scan+rvv10 | 500 | O8 | 16.393 | 9 | −40.87265 |  | 0.2181 |
| VASP | r2scan+rvv10 (spin) | 500 | O8 | 16.393 | 9 | −46.54343 |  | 0.1065 |
| VASP | r2scan+rvv10 (spin) | 500 | O8 | 16.393 | 9 | −46.54144 |  | 0.0978 |
| VASP | r2scan+rvv10 (spin) | 500 | O16 | 16.393 | 9 | −93.06972 |  | 0.0945 |
| VASP | r2scan+rvv10 (spin) | 500 | O16 | 16.393 | 10 | −93.08538 |  | 0.0902 |
| VASP | r2scan+rvv10 (spin) | 600 | O8 | 16.393 | 26 | −46.56325 | −0.108 | 0.0045 |
| VASP | r2scan+rvv10 (spin) | 500 | O8 | 12.975 | 24 | −45.84319 |  | 0.6848 |
| VASP | r2scan+rvv10 (spin) | 500 | O8 | 12.975 | 24 | −46.15198 |  | 0.6853 |
| VASP | r2scan+rvv10 (spin) | 500 | O16 | 12.975 | 22 | −92.15458 |  | 0.7489 |
| VASP | r2scan+rvv10 (spin) | 500 | Cr2O4 | 9.446 | 15 | −69.44684 |  | 0.5802 |
| VASP | r2scan+rvv10 (spin) | 600 | Cr2O4 | 9.347 | 24 | −69.55404 | 0.159 | 0.0104 |
| VASP | r2scan+rvv10 | 500 | Cr2O4 | 9.347 | 36 | −67.06453 |  | 0.4733 |
| VASP | r2scan+rvv10 (spin) | 500 | Cr2O4 | 9.347 | 36 | −69.50842 |  | 0.0402 |
| VASP | r2scan+rvv10 (spin) | 500 | Cr2O4 | 9.347 | 36 | −69.07031 |  | 0.0189 |
| VASP | r2scan+rvv10 (spin) | 500 | Cr4O8 | 9.347 | 27 | −138.33828 |  | 0.5509 |
| VASP | r2scan+rvv10 (spin) | 500 | Cr2O4 | 9.347 | 36 | −69.50250 |  | 0.0164 |
| VASP | r2scan+rvv10 (spin) | 500 | Cr4O8 | 9.347 | 28 | −138.38355 |  | 0.1858 |
| VASP | r2scan+rvv10 (spin) | 500 | Cr4O8 | 9.347 | 20 | −138.32255 |  | 0.5491 |
| VASP | r2scan+rvv10 (spin) | 500 | Cr2O4 | 10.667 | 33 | −68.79815 |  | 0.2760 |
| VASP | r2scan+rvv10 (spin) | 500 | Cr2O4 | 10.667 | 33 | −68.33418 |  | 0.6252 |
| VASP | r2scan+rvv10 (spin) | 500 | Cr4O8 | 10.667 | 18 | −136.88034 |  | 0.5671 |
| VASP | r2scan+rvv10 (spin) | 600 | Cr4O8 | 9.329 | 15 | −138.52762 | 0.013 | 0.0085 |
| VASP | r2scan+rvv10 (spin) | 600 | Cr2O4 | 9.347 | 90 | −69.55144 | 0.165 | 0.0389 |
| VASP | r2scan+rvv10 (spin) | 600 | Cr4O8 | 9.329 | 50 | −138.52613 | 0.019 | 0.0126 |
| VASP | r2scan+rvv10 (spin) | 500 | La4Cr2O12 | 14.199 | 9 | −274.66912 |  | 0.3532 |
| VASP | r2scan+rvv10 | 600 | La4Cr2O12 | 14.051 | 7 | −274.71534 | 0.109 | 0.0179 |
| VASP | r2scan+rvv10 | 600 | La4Cr2O12 | 14.051 | 35 | −274.71527 | 0.309 | 0.0174 |
| VASP | r2scan+rvv10 (spin) | 500 | Cr2O4 | 9.441 | 15 | −69.49959 |  | 0.0066 |
| VASP | r2scan+rvv10 (spin) | 600 | Cr2O4 | 9.351 | 24 | −69.55397 | 0.070 | 0.0089 |
| VASP | r2scan+rvv10 | 500 | Cr2O4 | 9.351 | 36 | −67.06225 |  | 0.4787 |
| VASP | r2scan+rvv10 (spin) | 500 | Cr2O4 | 9.351 | 36 | −69.50835 |  | 0.0331 |
| VASP | r2scan+rvv10 (spin) | 500 | Cr2O4 | 9.351 | 36 | −69.07006 |  | 0.0234 |
| VASP | r2scan+rvv10 (spin) | 500 | Cr4O8 | 9.351 | 18 | −138.33702 |  | 0.5544 |
| VASP | r2scan+rvv10 (spin) | 500 | Cr2O4 | 9.351 | 36 | −69.50260 |  | 0.0087 |
| VASP | r2scan+rvv10 (spin) | 500 | Cr4O8 | 9.351 | 28 | −138.38333 |  | 0.1787 |
| VASP | r2scan+rvv10 (spin) | 500 | Cr4O8 | 9.351 | 20 | −138.32241 |  | 0.5362 |
| VASP | r2scan+rvv10 (spin) | 500 | Cr2O4 | 10.671 | 33 | −68.79477 |  | 0.2729 |
| VASP | r2scan+rvv10 (spin) | 500 | Cr2O4 | 10.671 | 33 | −68.33126 |  | 0.6326 |
| VASP | r2scan+rvv10 (spin) | 500 | Cr4O8 | 10.671 | 18 | −136.87305 |  | 0.5642 |
| VASP | r2scan+rvv10 (spin) | 600 | Cr2O4 | 9.351 | 90 | −69.55148 | 0.059 | 0.0321 |
| VASP | r2scan+rvv10 (spin) | 500 | La2Cr2O8 | 15.032 | 6 | −171.89046 |  | 0.1850 |
| VASP | r2scan+rvv10 (spin) | 600 | La2Cr2O8 | 14.815 | 6 | −171.94965 | 0.084 | 0.0098 |
| VASP | r2scan+rvv10 (spin) | 600 | La2Cr2O8 | 14.815 | 22 | −171.95066 | 0.092 | 0.0097 |
| VASP | r2scan+rvv10 | 500 | La2Cr2O8 | 14.815 | 9 | −171.14293 |  | 0.2483 |
| VASP | r2scan+rvv10 (spin) | 500 | La2Cr2O8 | 14.815 | 9 | −171.91254 |  | 0.0075 |
| VASP | r2scan+rvv10 (spin) | 500 | La2Cr2O8 | 14.815 | 9 | −171.93600 |  | 0.0214 |
| VASP | r2scan+rvv10 (spin) | 500 | La4Cr4O16 | 14.815 | 14 | −343.83373 |  | 0.0179 |
| VASP | r2scan+rvv10 (spin) | 500 | La2Cr2O8 | 14.815 | 13 | −171.90978 |  | 0.0078 |
| VASP | r2scan+rvv10 (spin) | 500 | La2Cr2O8 | 16.906 | 13 | −170.45986 |  | 1.6157 |
| VASP | r2scan+rvv10 (spin) | 500 | La2Cr2O8 | 16.906 | 13 | −170.40031 |  | 1.5952 |
| VASP | r2scan+rvv10 (spin) | 500 | La4Cr4O16 | 16.906 | 14 | −341.03152 |  | 1.6682 |
| VASP | r2scan+rvv10 (spin) | 600 | La2Cr2O8 | 14.815 | 18 | −171.97441 | 0.001 | 0.0178 |
| VASP | r2scan+rvv10 (spin) | 500 | Li2O1 | 7.961 | 16 | −19.90133 |  | 0.0000 |
| VASP | r2scan+rvv10 | 600 | Li2O1 | 7.968 | 10 | −19.90801 | 0.002 | 0.0000 |
| VASP | r2scan+rvv10 | 600 | Li2O1 | 7.968 | 35 | −19.90823 | 0.003 | 0.0000 |
| VASP | r2scan+rvv10 (spin) | 500 | La2Cr2O6 | 11.786 | 10 | −158.45384 |  | 0.0224 |
| VASP | r2scan+rvv10 (spin) | 600 | La2Cr2O6 | 11.689 | 6 | −158.47833 | 0.031 | 0.0012 |
| VASP | r2scan+rvv10 | 500 | La2Cr2O6 | 11.689 | 10 | −154.33789 |  | 0.3441 |
| VASP | r2scan+rvv10 (spin) | 500 | La2Cr2O6 | 11.689 | 10 | −158.45779 |  | 0.0012 |
| VASP | r2scan+rvv10 (spin) | 500 | La2Cr2O6 | 11.689 | 10 | −158.62594 |  | 0.0945 |
| VASP | r2scan+rvv10 (spin) | 500 | La4Cr4O12 | 11.689 | 16 | −317.04435 |  | 0.1238 |
| VASP | r2scan+rvv10 (spin) | 500 | La2Cr2O6 | 11.689 | 13 | −158.45773 |  | 0.0020 |
| VASP | r2scan+rvv10 (spin) | 500 | La4Cr4O12 | 11.689 | 16 | −317.15522 |  | 0.1098 |
| VASP | r2scan+rvv10 (spin) | 500 | La4Cr4O12 | 11.689 | 5 | −317.09771 |  | 0.2238 |
| VASP | r2scan+rvv10 (spin) | 600 | La2Cr2O6 | 11.689 | 32 | −158.65214 | −1.038 | 0.0986 |
| VASP | r2scan+rvv10 (spin) | 500 | Li1Cr1O2 | 8.765 | 28 | −41.91269 |  | 0.0961 |
| VASP | r2scan+rvv10 (spin) | 600 | Li1Cr1O2 | 8.690 | 16 | −41.92983 | −0.056 | 0.0001 |
| VASP | r2scan+rvv10 | 500 | Li1Cr1O2 | 8.690 | 16 | −39.85149 |  | 0.3867 |
| VASP | r2scan+rvv10 (spin) | 500 | Li1Cr1O2 | 8.690 | 16 | −41.91297 |  | 0.0289 |
| VASP | r2scan+rvv10 (spin) | 500 | Li2Cr2O4 | 8.690 | 31 | −83.92947 |  | 0.2101 |
| VASP | r2scan+rvv10 (spin) | 500 | Li1Cr1O2 | 8.690 | 28 | −41.91355 |  | 0.0294 |
| VASP | r2scan+rvv10 (spin) | 500 | Li2Cr2O4 | 8.690 | 14 | −83.82981 |  | 0.0198 |
| VASP | r2scan+rvv10 (spin) | 500 | Li2Cr2O4 | 8.690 | 20 | −83.92643 |  | 0.2102 |
| VASP | r2scan+rvv10 (spin) | 500 | Li4Cr4O8 | 8.690 | 21 | −167.86086 |  | 0.2115 |
| VASP | r2scan+rvv10 (spin) | 500 | Li1Cr1O2 | 8.690 | 35 | −41.91369 |  | 0.0278 |
| VASP | r2scan+rvv10 (spin) | 600 | Li4Cr4O8 | 8.585 | 13 | −167.98505 | −0.003 | 0.0019 |
